# Local structure and the atoms' vibrations: HfMo3F22, polymorph F1

The nominal charges in HfMo3F22 are Hf +4, Mo +6 and F -1.

Local structure and the atoms' vibrations of polymorph F1: near contacts, from the learned potential's harmonic phonons
Polymorph F1's values are those of ordering F1-1 (P1, 52 atoms) alone. It stands for 100% of the weight at 300 K, which is its own and that of any other orderings that weren't calculated and are assigned to it. It is periodic, so disorder among the sites isn't included.
| Pair | Contacts in the primitive cell | Mean length (Å) | Static variance (Å²) | Thermal σ² at 20 K (Å²) | At 300 K | Range of lengths (Å) | Range of σ² at 300 K |
| --- | --- | --- | --- | --- | --- | --- | --- |
| Mo–F | 36 | 1.818 | 0.0000 | 0.0015 | 0.0016 | 1.813 to 1.827 | 0.0016 to 0.0017 |
| Hf–F | 12 | 2.029 | 0.0156 | 0.0021 | 0.0031 | 1.877 to 2.185 | 0.0016 to 0.0049 |

The atoms' vibrations in F1, where β is the reduced partition function ratio for a nominal isotope one unit heavier than the element's mean mass
| Element | Kinetic energy at 300 K (meV) | Mean force constant (N/m) | 1000 ln β per mass unit at 300 K | At 600 K |
| --- | --- | --- | --- | --- |
| F | 49.73 | 189 | 21.19 | 5.84 |
| Mo | 49.51 | 959 | 4.28 | 1.20 |
| Hf | 42.41 | 568 | 0.78 | 0.21 |

Limits and warnings
The motion is harmonic, so the peaks are symmetric. These values have no error bar of their own.
With the force constants interpolated between the supercell's own wave vectors, F1 has imaginary modes down to 0.75i THz, which are left out of any sum that meets them. At q = (−1/17, −7/17, −2/17) in the conventional cell's reciprocal axes, interpolation gives 0.75i THz, and a supercell that holds that wave vector gives 0.37 THz. So that mode is an artefact of the interpolation. False softness tends to overstate the atoms' thermal motion, and makes other values that hang on the lowest modes less sure.
In F1 47% of the rms force at 300 K isn't harmonic, so its values at that temperature and above are rough.
No separate long-range electric term is added to the phonons, so the splitting of longitudinal from transverse optical modes is missing at Γ and rough near it.

Wall time and hardware
The phonons, the pair distributions and the neutron spectra together, in the learned potential, for F1 (52 atoms in the cell): 97 s on one H100 and 20 CPU cores, both shared with up to five other calculations.
